# The study of a defect in HSE06 for F1-1: K2Ca2Ge3F18

Its self-consistent runs, the preliminary ones and those for corrections included. Energies and band edges depend on the cutoff and k-points, and different programs and functionals share no zero. A gap that is reported also takes in k-points off these meshes
| Program | Functional | Cutoff (eV) | Cell | Å³/atom | k-points | Energy (eV) | Band edges on its mesh (eV) | Pressure (GPa) | Largest force (eV/Å) |
| --- | --- | --- | --- | --- | --- | --- | --- | --- | --- |
| Our DFT code | r2scan+rvv10 | 500 | K4Ca4Ge6F36 | 13.866 | 8 | −68455.16041 | 0.8112 7.8924 | −0.384 | 0.1218 |
| Our DFT code | r2scan+rvv10 | 500 | K4Ca4Ge6F36 | 13.857 | 8 | −68455.16647 | 0.8202 7.9469 | 0.000 | 0.0038 |
| Our DFT code | r2scan+rvv10 | 500 | K4Ca4Ge6F36 | 13.857 | 22 | −68455.16651 | 0.8202 7.9469 | 0.000 | 0.0038 |
| Our DFT code | r2scan (the frozen core as stored) | 500 | K4Ca4Ge6F36 | 13.857 | 8 | −68480.67258 | 0.8226 8.0109 | 0.877 | 0.0236 |
| Our DFT code | r2scan (the frozen core as stored) | 500 | K4Ca4Ge6F36 | 13.857 | 22 | −68480.67262 | 0.8226 8.0109 | 0.877 | 0.0236 |
| Our DFT code | r2scan (the frozen core as stored) | 500 | K4Ca4Ge6F36 | 13.857 | 22 | −68480.67262 | 0.8226 8.0109 |  |  |
| Our DFT code | hse06 (the frozen core as stored) | 500 | K4Ca4Ge6F36 | 13.857 | 4 | −68343.05395 | −0.3134 8.3687 |  |  |
| Our DFT code | r2scan (the frozen core as stored) | 500 | K4Ca4Ge6F36 | 13.857 | 14 | −68480.67265 | 0.8226 8.0109 | 0.877 | 0.0236 |
| VASP | r2scan | 420 | K4Ca4Ge6F36 | 13.857 | 14 | −405.82043 |  | −2.489 | 0.3869 |
| VASP | r2scan+rvv10 | 420 | K4Ca4Ge6F36 | 13.857 | 14 | −394.16415 |  | −3.330 | 0.4147 |
| Our DFT code | r2scan | 500 | K4Ca4Ge6F36 | 13.857 | 8 | −68480.63657 | 0.8250 8.0148 | 0.916 | 0.0177 |
| Our DFT code | r2scan | 500 | K4Ca4Ge6F36 | 13.857 | 22 | −68480.63661 | 0.8250 8.0148 | 0.916 | 0.0177 |
| Our DFT code | r2scan | 500 | K4Ca4Ge6F36 | 13.857 | 8 | −68480.63657 | 0.8250 8.0148 |  |  |

Its other runs
| Program | Run | Functional | Cutoff or basis | Atoms | k-mesh | Charge | Energy (eV) | Levels round the gap (eV) |
| --- | --- | --- | --- | --- | --- | --- | --- | --- |
| VASP | supercell | pbesol | 300 eV | 100 | one point |  | −517.91436 | −2.602 −2.595 3.542 3.573 |
| VASP | supercell | pbesol | 300 eV | 101 | one point | -1 | −519.54995 | 0.436 0.651 3.502 3.622 |
| VASP | supercell | pbesol | 300 eV | 101 | one point | -1 | −519.42068 | −1.312 −0.657 3.459 3.613 |
| VASP | supercell | pbesol | 300 eV | 101 | one point | +1 | −517.05137 | −2.500 −2.479 −1.481 3.367 |
| VASP | supercell | pbesol | 300 eV | 101 | one point | +1 | −517.03671 | −2.498 −2.460 −1.530 3.310 |
| VASP | supercell | pbesol | 300 eV | 101 | one point | +1 | −516.77187 | −2.557 −2.539 −1.252 3.486 |
| VASP | supercell | pbesol | 300 eV | 101 | one point | +1 | −516.19236 | −2.272 −2.243 −1.575 2.525 |
| VASP | supercell | pbesol | 300 eV | 101 | one point | +1 | −517.03321 | −2.477 −2.464 −1.502 3.349 |
| VASP | supercell | pbesol | 300 eV | 101 | one point |  | −519.16820 | −2.562 −2.415 3.589 3.600; −2.409 −2.229 −0.772 3.593 |
| VASP | supercell | pbesol | 300 eV | 101 | one point |  | −519.16894 | −2.567 −2.441 3.589 3.597; −2.433 −2.251 −0.809 3.593 |
| VASP | supercell | r2scan+rvv10 | 420 eV | 100 | one point |  | −788.48565 | −3.426 −3.422 3.916 3.933 |
| VASP | supercell | r2scan+rvv10 | 420 eV | 101 | one point | -1 | −791.73160 | −0.098 0.103 3.887 4.006 |
| VASP | supercell | r2scan+rvv10 | 420 eV | 101 | one point | +1 | −787.86926 | −3.312 −3.293 −2.015 3.735 |
| VASP | supercell | r2scan+rvv10 | 420 eV | 101 | one point |  | −791.02822 | −3.399 −3.374 3.975 3.998; −3.401 −3.377 −0.790 3.980 |
| VASP | supercell | pbesol | 300 eV | 100 | one point |  | −517.91178 | −2.600 −2.590 3.540 3.573 |
| VASP | supercell | hse06 | 420 eV | 101 | one point | +1 | −627.13849 | −4.439 −4.423 −1.504 4.207 |
| VASP | supercell | hse06 | 420 eV | 100 | one point |  | −628.01300 | −4.566 −4.561 4.359 4.380 |
| VASP | supercell | hse06 | 420 eV | 101 | one point |  | −630.59831 | −4.530 −4.509 4.431 4.445; −4.528 −4.489 −0.046 4.436 |
| VASP | supercell | hse06 | 420 eV | 101 | one point | -1 | −631.29148 | −1.087 −0.894 4.327 4.461 |
